# Elastic constants: PoPtO3, polymorph S1 (part 1 of 2)

The nominal charges in PoPtO3 are Po +2, Pt +4 and O -2.

## Elastic constants of PoPtO3, polymorph S1

The elastic tensor says how hard the crystal is to deform in each way, and so whether it is mechanically stable, how stiff a polycrystal or a film of it would be, and how fast sound travels in it. It is found here by straining the cell a little, relaxing the atoms and reading the stress.

### The set-up

The calculations are in VASP, with the projector augmented-wave method, plane waves up to 600 eV and r²SCAN+rVV10. The cell has 20 atoms, and its k-mesh is 6×4×3, centred on Γ. There is no spin polarisation or spin–orbit coupling. Every distorted cell keeps that mesh and the same Fourier grids, of which the finer is 72×96×144, so that the errors of the grids cancel between cells. VASP calculates one fixed geometry at a time, which is called a point, and a quasi-Newton optimiser outside it moves the atoms between points, with a first guess at the curvatures that it corrects as it goes. The first point of a run starts from rough orbitals in PBE.

These settings move the minimum a little, so the cell was relaxed again, from where an earlier relaxation had ended, and then the atoms alone. The points' volumes were 287.46, 283.07, 287.53, 287.53 and 287.53 Å³. A soft crystal's stress depends strongly on where its atoms sit, so the limit on forces is 3 meV/Å, or 6 after eight points. VASP's input for the last of these points was:

```
ENCUT = 600
PREC = Normal
LASPH = True
GGA_COMPAT = False
LMAXMIX = 6
LREAL = False
ISIF = 2
ALGO = Normal
EDIFF = 1e-06
NELM = 100
NELMIN = 5
NBANDS = 126
ISMEAR = 0
SIGMA = 0.03
NGXF = 72
NGYF = 96
NGZF = 144
NGX = 30
NGY = 40
NGZ = 64
AMIX = 0.4
AMIX_MAG = 0.6
BMIX_MAG = 0.3
AMIN = 0.1
METAGGA = R2SCAN
LUSE_VDW = True
IVDW_NL = 2
BPARAM = 11.95
CPARAM = 0.0093
```

At the first point the electrons settled in these cycles, whose columns are the step, the energy in eV, its change, the change of the band energy, the number of evaluations, and the residuals of the orbitals and of the density:

```
DAV:   1    -0.525948904049E+03   -0.52595E+03   -0.59671E+00  9792   0.182E+01    0.158E+01
DAV:   2    -0.525771471097E+03    0.17743E+00   -0.77684E-01 10072   0.675E+00    0.566E+00
DAV:   3    -0.525781441212E+03   -0.99701E-02   -0.13299E-01 10872   0.267E+00    0.228E+00
DAV:   4    -0.525782316100E+03   -0.87489E-03   -0.10999E-02 10960   0.999E-01    0.337E-01
DAV:   5    -0.525782563989E+03   -0.24789E-03   -0.16352E-03 11056   0.261E-01    0.199E-01
DAV:   6    -0.525782585983E+03   -0.21994E-04   -0.27957E-04 10936   0.150E-01    0.719E-02
DAV:   7    -0.525782596868E+03   -0.10885E-04   -0.75197E-05  9504   0.770E-02    0.423E-02
DAV:   8    -0.525782592785E+03    0.40827E-05   -0.10916E-05  7728   0.220E-02    0.767E-03
DAV:   9    -0.525782593451E+03   -0.66569E-06   -0.10321E-06  4408   0.113E-02
```

For each point the next listing has VASP's last cycle, its energy in eV and its stress, and then the largest force. The stress is in kbar, in the order xx, yy, zz, xy, yz, zx, and is positive in compression. Below, stresses are multiplied by −0.1, to be in GPa and positive in tension, and are put in the order xx, yy, zz, yz, xz, xy.

```
point 1
DAV:   9    -0.525782593451E+03   -0.66569E-06   -0.10321E-06  4408   0.113E-02
   1 F= -.52578259E+03 E0= -.52578259E+03  d E =-.607019-101
  in kB      -4.01041    -4.62717    -4.28202     0.00000     0.00000     0.00000
  largest force 8.3 meV/Å
point 2
DAV:  11    -0.525768087755E+03    0.70773E-07   -0.13362E-06  4072   0.164E-02
   1 F= -.52576809E+03 E0= -.52576809E+03  d E =-.136656E-91
  in kB       8.15386     6.03176     6.48546     0.00000     0.00000     0.00000
  largest force 25.2 meV/Å
point 3
DAV:  12    -0.525782590409E+03   -0.68416E-06   -0.11315E-06  3968   0.118E-02
   1 F= -.52578259E+03 E0= -.52578259E+03  d E =-.323594E-69
  in kB      -4.63695    -4.47956    -4.54034     0.00000     0.00000     0.00000
  largest force 3.3 meV/Å
point 4
DAV:   5    -0.525782590755E+03   -0.26557E-07   -0.12261E-07  3456   0.349E-03
   1 F= -.52578259E+03 E0= -.52578259E+03  d E =-.195845E-68
  in kB      -4.69770    -4.54072    -4.62802     0.00000     0.00000    -0.00000
  largest force 1.1 meV/Å
point 5
DAV:   5    -0.525782590768E+03    0.15811E-07   -0.32390E-08  3456   0.177E-03
   1 F= -.52578259E+03 E0= -.52578259E+03  d E =-.122439E-67
  in kB      -4.67446    -4.51042    -4.61167     0.00000    -0.00000     0.00000
  largest force 1.2 meV/Å
```

The last point's cell, and its atoms' positions in Å and forces in eV/Å, follow. The atoms are in the order 12 O, 4 Pt and 4 Po.

```
  volume of cell :      287.53
      direct lattice vectors                 reciprocal lattice vectors
     0.000000000  0.000000000  4.592413251     0.000000000 -0.000000000  0.217750439
     0.000000000  6.329943620  0.000000000     0.000000000  0.157979290 -0.000000000
    -9.891203537  0.000000000  0.000000000    -0.101099931  0.000000000  0.000000000

 POSITION                                       TOTAL-FORCE (eV/Angst)
 -----------------------------------------------------------------------------------
     -5.95073      0.00000      1.59489         0.001144     -0.000000      0.000360
     -1.00513      0.00000      0.70132         0.001144     -0.000000     -0.000360
     -3.93998      3.16497      2.99752        -0.001144     -0.000000     -0.000360
     -8.88558      3.16497      3.89110        -0.001144     -0.000000      0.000360
     -6.54257      4.68577      3.50206        -0.000687      0.000510      0.000228
     -1.59696      1.64417      3.38656        -0.000687     -0.000510     -0.000228
     -3.34814      1.52080      1.09035         0.000687      0.000510     -0.000228
     -8.29374      4.80914      1.20586         0.000687     -0.000510      0.000228
     -3.34814      4.80914      1.09035         0.000687     -0.000510     -0.000228
     -8.29374      1.52080      1.20586         0.000687      0.000510      0.000228
     -6.54257      1.64417      3.50206        -0.000687     -0.000510      0.000228
     -1.59696      4.68577      3.38656        -0.000687      0.000510     -0.000228
     -9.89096      4.74746      0.00000        -0.000000     -0.000000      0.000000
     -4.94535      1.58249      2.29621        -0.000000     -0.000000      0.000000
     -9.89096      1.58249      0.00000         0.000000     -0.000000      0.000000
     -4.94535      4.74746      2.29621        -0.000000     -0.000000      0.000000
     -2.91579      0.00000      4.22760         0.000735     -0.000000     -0.000008
     -6.97492      3.16497      0.36482        -0.000735     -0.000000      0.000008
     -7.86139      0.00000      2.66102         0.000735     -0.000000      0.000008
     -2.02932      3.16497      1.93139        -0.000735     -0.000000     -0.000008
 -----------------------------------------------------------------------------------
    total drift:                               -0.000001      0.000000      0.000000
```

This is the unstrained structure of polymorph S1. Reduced by its symmetry, with the conventional cell in Å and degrees and one atom of each site, it is:

```
Pnma; a 9.891, b 6.330, c 4.592, α 90.0, β 90.0, γ 90.0
Po 4c 0.705 0.750 0.421
Pt 4b 0.000 0.500 0.500
O 4c 0.398 0.750 0.847
O 8d 0.339 0.490 0.263
Po has 5 O at 2.15–2.27 Å; Pt has 4 O at 2.00 Å.
```

Tensors and directions refer to the frame that has x along a, y along b and z along c. In it the conventional cell's vectors, in Å, are:

```
a = 9.8912 0.0000 0.0000
b = 0.0000 6.3299 0.0000
c = 0.0000 0.0000 4.5924
```

### The strained cells

Hooke's law in Voigt's notation is σ = C ε, where the indices 1 to 6 stand for xx, yy, zz, yz, xz and xy, and a shear is the engineering strain, twice the tensor's entry. The symmetry of this cell leaves 9 independent constants. Each strain gives six stresses, and 3 strains fix them all. Each is taken with both signs, and half the difference of the two stresses is used, which cancels the stress at rest and the term of second order. In each run the first point has the atoms carried along by the strain, and the later ones relax them at a fixed cell. Where a strain needed many points, the run of its opposite may take the atoms' whole moves in it, reversed, as its first step. The last geometry is calculated again, from its own orbitals, since the stress settles later than the energy. The forces' change between such repeats is their noise, and can take them a little over the limit.

Strain 1 is ε₁ = 1%, ε₄ = 1.5%.

```
point 1
DAV:   9    -0.525729916122E+03   -0.60906E-06   -0.10892E-06  5216   0.119E-02
   1 F= -.52572992E+03 E0= -.52572992E+03  d E =-.100106-115
  in kB     -36.10785   -16.36899   -17.80182     0.00000   -17.28609     0.00000
  largest force 241.4 meV/Å
point 2
DAV:   9    -0.525759265115E+03   -0.14866E-06   -0.22636E-06  5944   0.136E-02
   1 F= -.52575927E+03 E0= -.52575927E+03  d E =-.639921E-83
  in kB     -15.83008    -7.91464   -11.26454     0.00000    -8.09689     0.00000
  largest force 35.4 meV/Å
point 3
DAV:   8    -0.525759593072E+03    0.62406E-07   -0.95950E-07  4432   0.112E-02
   1 F= -.52575959E+03 E0= -.52575959E+03  d E =-.633608E-62
  in kB     -16.37138    -8.08855   -10.63204     0.00000    -8.91951     0.00000
  largest force 5.8 meV/Å
point 4
DAV:   6    -0.525759596014E+03   -0.11905E-06   -0.10936E-06  4688   0.991E-03
   1 F= -.52575960E+03 E0= -.52575960E+03  d E =-.136691E-49
  in kB     -16.49480    -8.11520   -10.97526     0.00000    -8.85594     0.00000
  largest force 2.6 meV/Å
point 5
DAV:  14    -0.525759595993E+03    0.36380E-10   -0.52034E-09  4014   0.774E-04
   1 F= -.52575960E+03 E0= -.52575960E+03  d E =-.197540E-49
  in kB     -16.48413    -8.11229   -10.99225     0.00000    -8.85706     0.00000
  largest force 2.7 meV/Å
```

The last point's cell, positions and forces are:

```
  volume of cell :      290.39
      direct lattice vectors                 reciprocal lattice vectors
     0.000000000  0.034443100  4.592413300     0.000000000 -0.001633221  0.217762686
     0.000000000  6.329943600  0.047474600     0.000000000  0.157988178 -0.001184911
    -9.990115500  0.000000000  0.000000000    -0.100098943  0.000000000  0.000000000

 POSITION                                       TOTAL-FORCE (eV/Angst)
 -----------------------------------------------------------------------------------
     -6.00321      0.02173      1.59257         0.000109      0.000837     -0.000051
     -1.00815      6.32543      0.75111         0.000109     -0.000837      0.000051
     -3.98691      3.17768      3.02358        -0.000109     -0.000837      0.000051
     -8.98197      3.20393      3.91251        -0.000109      0.000837     -0.000051
     -6.60507      4.69592      3.51729         0.000087      0.001569     -0.001627
     -1.61001      1.68569      3.41881         0.000087     -0.001569      0.001627
     -3.36510      1.51339      1.13625         0.000163      0.000648      0.000702
     -8.36016      4.83378      1.20744         0.000163     -0.000648     -0.000702
     -3.38505      4.83344      1.14634        -0.000087     -0.001569      0.001627
     -8.38010      1.51373      1.19734        -0.000087      0.001569     -0.001627
     -6.62502      1.68603      3.47991        -0.000163     -0.000648     -0.000702
     -1.62996      4.69558      3.45619        -0.000163      0.000648      0.000702
      0.00000      4.74746      0.03561        -0.000000     -0.000000      0.000000
     -4.99506      1.59971      2.30808        -0.000000     -0.000000      0.000000
      0.00000      1.58249      0.01187        -0.000000     -0.000000      0.000000
     -4.99506      4.76468      2.33181        -0.000000     -0.000000      0.000000
     -2.92967      0.05372      4.24614         0.001971      0.000873      0.001561
     -7.06045      3.14570      0.37001        -0.001971     -0.000873     -0.001561
     -7.92473      6.32789      2.68996         0.001971     -0.000873     -0.001561
     -2.06539      3.20147      1.97367        -0.001971      0.000873      0.001561
 -----------------------------------------------------------------------------------
    total drift:                               -0.000000      0.000000      0.000000
```

Strain 1 reversed is ε₁ = −1%, ε₄ = −1.5%.

```
point 1
DAV:   9    -0.525728674163E+03   -0.34199E-06   -0.80300E-07  5104   0.107E-02
   1 F= -.52572867E+03 E0= -.52572867E+03  d E =-.327575E-13
  in kB      29.40025     9.56663    10.69519     0.00000    17.96335     0.00000
  largest force 261.8 meV/Å
point 2
DAV:  10    -0.525759277991E+03    0.76603E-06   -0.20901E-06  5384   0.180E-02
   1 F= -.52575928E+03 E0= -.52575928E+03  d E =-.171637-115
  in kB       5.48708    -0.10392     2.96744     0.00000     8.29508     0.00000
  largest force 25.8 meV/Å
point 3
DAV:   8    -0.525759906347E+03    0.75372E-07   -0.30197E-06  5752   0.120E-02
   1 F= -.52575991E+03 E0= -.52575991E+03  d E =-.206070-106
  in kB       7.00937    -0.26230     2.01369     0.00000     9.24593     0.00000
  largest force 8.6 meV/Å
point 4
DAV:   5    -0.525759930707E+03   -0.92763E-06   -0.73065E-06  8080   0.174E-02
   1 F= -.52575993E+03 E0= -.52575993E+03  d E =-.151665-103
  in kB       7.11863    -0.14069     2.42073     0.00000     9.23474     0.00000
  largest force 2.3 meV/Å
point 5
DAV:  14    -0.525759930392E+03   -0.12078E-08   -0.11571E-08  3996   0.120E-03
   1 F= -.52575993E+03 E0= -.52575993E+03  d E =-.223201E-94
  in kB       7.23875    -0.02174     2.56228     0.00000     9.23186     0.00000
  largest force 2.6 meV/Å
point 6
DAV:  14    -0.525759930395E+03    0.35652E-09   -0.10454E-09  3978   0.335E-04
   1 F= -.52575993E+03 E0= -.52575993E+03  d E =-.468057E-87
  in kB       7.24070    -0.01940     2.56121     0.00000     9.23172     0.00000
  largest force 2.5 meV/Å
```

The last point's cell, positions and forces are:

```
  volume of cell :      284.64
      direct lattice vectors                 reciprocal lattice vectors
     0.000000000 -0.034443100  4.592413300     0.000000000  0.001633221  0.217762686
    -0.000000000  6.329943600 -0.047474600     0.000000000  0.157988178  0.001184911
    -9.792291500  0.000000000  0.000000000    -0.102121143  0.000000000  0.000000000

 POSITION                                       TOTAL-FORCE (eV/Angst)
 -----------------------------------------------------------------------------------
     -5.89821      6.30814      1.54865         0.000608     -0.000866      0.000699
     -1.00207      0.00459      0.70008         0.000608      0.000866     -0.000699
     -3.89408      3.15234      2.97255        -0.000608      0.000866     -0.000699
     -8.79023      3.12594      3.86860        -0.000608     -0.000866      0.000699
     -6.48112      4.67437      3.48543        -0.000365      0.000026      0.000195
     -1.58497      1.60391      3.35572        -0.000365     -0.000026     -0.000195
     -3.33362      1.53193      1.04337         0.000783      0.000595     -0.000590
     -8.22977      4.78079      1.20536         0.000783     -0.000595      0.000590
     -3.31118      4.78610      1.03578         0.000365     -0.000026     -0.000195
     -8.20732      1.52662      1.21296         0.000365      0.000026      0.000195
     -6.45867      1.59859      3.52531        -0.000783     -0.000595      0.000590
     -1.56252      4.67968      3.31584        -0.000783      0.000595     -0.000590
      0.00000      4.74746     -0.03561         0.000000      0.000000      0.000000
     -4.89615      1.56526      2.28434         0.000000      0.000000      0.000000
      0.00000      1.58249     -0.01187         0.000000      0.000000      0.000000
     -4.89615      4.73024      2.26060         0.000000      0.000000      0.000000
     -2.90273      6.27853      4.16388         0.000477      0.000457     -0.002419
     -6.88956      3.18194      0.35733        -0.000477     -0.000457      0.002419
     -7.79888     -0.00025      2.67727         0.000477     -0.000457      0.002419
     -1.99341      3.13078      1.89141        -0.000477      0.000457     -0.002419
 -----------------------------------------------------------------------------------
    total drift:                               -0.000000      0.000000     -0.000000
```

Strain 2 is ε₂ = 1%, ε₅ = 1.5%.

```
point 1
DAV:   9    -0.525727653056E+03   -0.55421E-06   -0.99461E-07  5480   0.109E-02
   1 F= -.52572765E+03 E0= -.52572765E+03  d E =-.124206-136
  in kB     -16.21927   -36.20453   -16.90269     0.00000     0.00000   -18.84635
  largest force 383.6 meV/Å
point 2
DAV:   9    -0.525760421286E+03   -0.61405E-06   -0.13559E-06  5696   0.128E-02
   1 F= -.52576042E+03 E0= -.52576042E+03  d E =-.287157E-88
  in kB      -7.70033   -17.79869   -11.21801     0.00000     0.00000    -5.20853
  largest force 39.1 meV/Å
point 3
DAV:   6    -0.525760763419E+03    0.63561E-06   -0.43753E-06  7456   0.150E-02
   1 F= -.52576076E+03 E0= -.52576076E+03  d E =-.826592E-81
  in kB      -8.60886   -19.71317   -11.79097     0.00000     0.00000    -6.02889
  largest force 5.8 meV/Å
point 4
DAV:   6    -0.525760777393E+03    0.12891E-06   -0.66236E-07  4608   0.921E-03
   1 F= -.52576078E+03 E0= -.52576078E+03  d E =-.906086E-73
  in kB      -8.46137   -19.65419   -11.54463     0.00000     0.00000    -5.93132
  largest force 4.5 meV/Å
point 5
DAV:  14    -0.525760538548E+03   -0.89567E-08   -0.85742E-08  4302   0.300E-03
   1 F= -.52576054E+03 E0= -.52576054E+03  d E =-.315027E-59
  in kB      -7.49282   -19.20779   -10.35332     0.00000     0.00000    -5.49477
  largest force 25.0 meV/Å
point 6
DAV:  14    -0.525760788888E+03   -0.96843E-08   -0.78511E-08  4302   0.269E-03
   1 F= -.52576079E+03 E0= -.52576079E+03  d E =-.124240E-58
  in kB      -8.21911   -19.46156   -11.34713     0.00000     0.00000    -5.81296
  largest force 4.0 meV/Å
point 7
DAV:  14    -0.525760786989E+03   -0.27139E-08   -0.23794E-08  4266   0.164E-03
   1 F= -.52576079E+03 E0= -.52576079E+03  d E =-.238642E-58
  in kB      -7.98792   -19.34008   -11.30525     0.00000     0.00000    -5.72198
  largest force 4.2 meV/Å
point 8
DAV:  14    -0.525760795160E+03    0.28376E-09   -0.19920E-08  4212   0.149E-03
   1 F= -.52576080E+03 E0= -.52576080E+03  d E =-.711207E-58
  in kB      -8.10522   -19.36063   -11.36147     0.00000     0.00000    -5.76008
  largest force 1.9 meV/Å
point 9
DAV:  14    -0.525760795165E+03    0.94587E-10   -0.18043E-09  4140   0.383E-04
   1 F= -.52576080E+03 E0= -.52576080E+03  d E =-.175784E-57
  in kB      -8.10760   -19.35999   -11.36097     0.00000     0.00000    -5.75963
  largest force 1.9 meV/Å
```

The last point's cell, positions and forces are:

```
  volume of cell :      290.39
      direct lattice vectors                 reciprocal lattice vectors
     0.034443100 -0.000000000  4.592413300    -0.001633220  0.000000000  0.217762686
     0.000000000  6.393243000  0.000000000     0.000000000  0.156415140  0.000000000
    -9.891203500  0.000000000 -0.074184000    -0.101105619  0.000000000  0.000758292

 POSITION                                       TOTAL-FORCE (eV/Angst)
 -----------------------------------------------------------------------------------
     -5.91589      0.00000      1.55967        -0.001172     -0.000000      0.001528
     -0.99502      0.00000      0.67606         0.001186     -0.000000      0.000127
     -3.94087      3.19662      2.95856         0.001172     -0.000000     -0.001528
     -8.86174      3.19662      3.84217        -0.001186     -0.000000     -0.000127
     -6.54281      4.72102      3.43824        -0.000524     -0.000888      0.000843
     -1.56131      1.67010      3.37989         0.000378     -0.000460     -0.000067
     -3.31395      1.52440      1.07999         0.000524     -0.000888     -0.000843
     -8.29545      4.86672      1.13834        -0.000378     -0.000460      0.000067
     -3.31395      4.86884      1.07999         0.000524      0.000888     -0.000843
     -8.29545      1.52652      1.13834        -0.000378      0.000460      0.000067
     -6.54281      1.67222      3.43824        -0.000524      0.000888      0.000843
     -1.56131      4.72314      3.37989         0.000378      0.000460     -0.000067
      0.00000      4.79493      0.00000         0.000000     -0.000000     -0.000000
     -4.92838      1.59831      2.25911        -0.000000     -0.000000     -0.000000
      0.00000      1.59831      0.00000         0.000000     -0.000000     -0.000000
     -4.92838      4.79493      2.25911        -0.000000     -0.000000     -0.000000
     -2.86966      0.00000      4.21979        -0.000960     -0.000000     -0.000868
     -6.98710      3.19662      0.29844         0.000960     -0.000000      0.000868
     -7.84624      0.00000      2.58616         0.001725     -0.000000     -0.000194
     -2.01052      3.19662      1.93207        -0.001725     -0.000000      0.000194
 -----------------------------------------------------------------------------------
    total drift:                               -0.000000      0.000000      0.000000
```

Strain 2 reversed is ε₂ = −1%, ε₅ = −1.5%.

```
point 1
DAV:   9    -0.525726466857E+03   -0.47315E-06   -0.94548E-07  5400   0.109E-02
   1 F= -.52572647E+03 E0= -.52572647E+03  d E =-.764274-132
  in kB       9.76401    29.50921     9.68082     0.00000     0.00000    19.45257
  largest force 415.1 meV/Å
point 2
DAV:   9    -0.525760335656E+03   -0.33827E-06   -0.30973E-06  6928   0.181E-02
   1 F= -.52576034E+03 E0= -.52576034E+03  d E =-.150864E-88
  in kB      -0.65905    10.88556     2.45840     0.00000     0.00000     6.25995
  largest force 18.2 meV/Å
point 3
DAV:   6    -0.525760410002E+03    0.53871E-07   -0.13648E-06  5552   0.998E-03
   1 F= -.52576041E+03 E0= -.52576041E+03  d E =-.177235E-76
  in kB      -0.18088    11.34510     3.02233     0.00000     0.00000     5.95433
  largest force 2.9 meV/Å
point 4
DAV:   5    -0.525760409888E+03   -0.33855E-07   -0.20131E-07  4308   0.468E-03
   1 F= -.52576041E+03 E0= -.52576041E+03  d E =-.101829E-73
  in kB      -0.09930    11.42447     3.10950     0.00000     0.00000     5.95465
  largest force 7.6 meV/Å
```

The last point's cell, positions and forces are:

```
  volume of cell :      284.64
      direct lattice vectors                 reciprocal lattice vectors
    -0.034443100 -0.000000000  4.592413300     0.001633220 -0.000000000  0.217762686
     0.000000000  6.266644200  0.000000000     0.000000000  0.159575040  0.000000000
    -9.891203500 -0.000000000  0.074184000    -0.101105619  0.000000000 -0.000758292

 POSITION                                       TOTAL-FORCE (eV/Angst)
 -----------------------------------------------------------------------------------
     -5.98556      0.00000      1.63012        -0.002452      0.000000     -0.000198
     -1.01450      0.00000      0.72697         0.000245      0.000000     -0.000137
     -3.94009      3.13332      3.03648         0.002452     -0.000000      0.000198
     -8.91115      3.13332      3.93962        -0.000245     -0.000000      0.000137
     -6.54322      4.64980      3.56380        -0.001839      0.000801      0.003769
     -1.63242      1.61740      3.39270        -0.000085      0.001993      0.001414
     -3.38242      1.51648      1.10280         0.001839      0.000801     -0.003769
     -8.29323      4.75073      1.27390         0.000085      0.001993     -0.001414
     -3.38242      4.75017      1.10280         0.001839     -0.000801     -0.003769
     -8.29323      1.51592      1.27390         0.000085     -0.001993     -0.001414
     -6.54322      1.61685      3.56380        -0.001839     -0.000801      0.003769
     -1.63242      4.64924      3.39270        -0.000085     -0.001993      0.001414
      0.00000      4.69998      0.00000        -0.000000      0.000000     -0.000000
     -4.96282      1.56666      2.33330         0.000000     -0.000000     -0.000000
      0.00000      1.56666      0.00000        -0.000000     -0.000000     -0.000000
     -4.96282      4.69998      2.33330         0.000000     -0.000000     -0.000000
     -2.96200      0.00000      4.23795        -0.006079     -0.000000     -0.004473
     -6.96364      3.13332      0.42864         0.006079     -0.000000      0.004473
     -7.87764      0.00000      2.73408         0.002380      0.000000      0.002226
     -2.04801      3.13332      1.93252        -0.002380     -0.000000     -0.002226
 -----------------------------------------------------------------------------------
    total drift:                               -0.000000      0.000000      0.000000
```
